# The study of a defect in HSE06 for S1: Nb5Ag3Cl28

Its self-consistent runs, the preliminary ones and those for corrections included. Energies and band edges depend on the cutoff and k-points, and different programs and functionals share no zero. A gap that is reported also takes in k-points off these meshes
| Program | Functional | Cutoff (eV) | Cell | Å³/atom | k-points | Energy (eV) | Band edges on its mesh (eV) | Pressure (GPa) | Largest force (eV/Å) |
| --- | --- | --- | --- | --- | --- | --- | --- | --- | --- |
| Our DFT code | r2scan+rvv10 | 500 | Ag3Nb5Cl28 | 25.504 | 7 | −75986.77724 | 3.2308 4.8816 | −0.051 | 0.0404 |
| Our DFT code | r2scan+rvv10 | 500 | Ag3Nb5Cl28 | 25.455 | 7 | −75986.78264 | 3.2548 4.8846 | 0.000 | 0.0016 |
| Our DFT code | r2scan+rvv10 | 500 | Ag3Nb5Cl28 | 25.455 | 26 | −75986.78270 | 3.2458 4.8730 | 0.001 | 0.0017 |
| Our DFT code | r2scan (the frozen core as stored) | 500 | Ag3Nb5Cl28 | 25.455 | 7 | −76017.54216 | 3.2558 4.8876 | 0.786 | 0.0456 |
| Our DFT code | r2scan (the frozen core as stored) | 500 | Ag3Nb5Cl28 | 25.455 | 26 | −76017.54222 | 3.2469 4.8767 | 0.786 | 0.0456 |
| Our DFT code | r2scan (the frozen core as stored) | 500 | Ag3Nb5Cl28 | 25.455 | 26 | −76017.54222 | 3.2469 4.8767 |  |  |
| Our DFT code | hse06 (the frozen core as stored) | 500 | Ag3Nb5Cl28 | 25.455 | 4 | −75838.42036 | 2.6458 5.1730 |  |  |
| Our DFT code | r2scan (the frozen core as stored) | 500 | Ag3Nb5Cl28 | 25.455 | 14 | −76017.54222 | 3.2573 4.8767 | 0.786 | 0.0456 |
| VASP | r2scan | 330 | Ag3Nb5Cl28 | 25.455 | 14 | −404.07737 |  | 1.418 | 0.2122 |
| VASP | r2scan+rvv10 | 330 | Ag3Nb5Cl28 | 25.455 | 14 | −396.04170 |  | 0.657 | 0.2522 |
| Our DFT code | r2scan | 500 | Ag3Nb5Cl28 | 25.455 | 7 | −76017.55813 | 3.2620 4.8941 | 0.821 | 0.0365 |
| Our DFT code | r2scan | 500 | Ag3Nb5Cl28 | 25.455 | 26 | −76017.55818 | 3.2530 4.8831 | 0.821 | 0.0365 |
| Our DFT code | r2scan | 500 | Ag3Nb5Cl28 | 25.455 | 7 | −76017.55813 | 3.2620 4.8941 |  |  |
| Our DFT code | r2scan | 500 | Ag3Nb5Cl28 | 25.455 | 10 | −76017.55812 | 3.2620 4.8832 |  |  |

Its other runs
| Program | Run | Functional | Cutoff or basis | Atoms | k-mesh | Charge | Energy (eV) | Levels round the gap (eV) |
| --- | --- | --- | --- | --- | --- | --- | --- | --- |
| VASP | supercell | pbesol | 300 eV | 72 | one point |  | −317.06890 | 0.902 0.927 2.223 2.227 |
| VASP | supercell | pbesol | 300 eV | 71 | one point | -1 | −312.07791 | 0.761 0.812 2.039 2.112 |
| VASP | supercell | pbesol | 300 eV | 71 | one point | -1 | −311.99651 | 0.840 0.867 2.017 2.048 |
| VASP | supercell | pbesol | 300 eV | 71 | one point | -1 | −311.94460 | 0.795 0.853 2.034 2.048 |
| VASP | supercell | pbesol | 300 eV | 71 | one point | +1 | −313.56480 | 0.573 0.651 0.707 2.105 |
| VASP | supercell | pbesol | 300 eV | 71 | one point | +1 | −313.59920 | 0.598 0.689 0.726 2.113 |
| VASP | supercell | pbesol | 300 eV | 71 | one point | +1 | −312.98898 | 0.932 0.983 1.840 1.906 |
| VASP | supercell | pbesol | 300 eV | 71 | one point | -1 | −312.07456 | 0.775 0.829 2.056 2.116 |
| VASP | supercell | pbesol | 300 eV | 71 | one point |  | −312.89471 | 0.633 0.699 2.107 2.142; 0.650 0.725 0.777 2.107 |
| VASP | supercell | pbesol | 300 eV | 71 | one point |  | −312.87181 | 0.680 0.717 2.136 2.162; 0.652 0.775 0.848 2.137 |
| VASP | supercell | pbesol | 300 eV | 71 | one point |  | −312.88842 | 0.622 0.674 2.113 2.150; 0.642 0.668 0.794 2.114 |
| VASP | supercell | r2scan+rvv10 | 330 eV | 72 | one point |  | −792.11455 | 0.582 0.596 2.177 2.184 |
| VASP | supercell | r2scan+rvv10 | 330 eV | 71 | one point | -1 | −769.26056 | 0.451 0.504 1.972 2.075 |
| VASP | supercell | r2scan+rvv10 | 330 eV | 71 | one point | +1 | −769.61012 | 0.652 0.673 1.796 1.840 |
| VASP | supercell distorted for a carrier | pbesol | 300 eV | 71 | one point | -1 | −311.70626 | 0.839 1.530 2.002 2.084 |
| VASP | supercell distorted for a carrier | pbesol | 300 eV | 71 | one point | -1 | −311.79281 | 0.923 1.432 2.005 2.085 |
| VASP | supercell distorted for a carrier | pbesol | 300 eV | 71 | one point | -1 | −311.71023 | 0.797 1.474 2.106 2.156 |
| VASP | supercell distorted for a carrier | r2scan+rvv10 | 330 eV | 71 | one point | -1 | −768.93009 | 0.675 1.257 1.943 2.051 |
| VASP | supercell | pbesol | 300 eV | 71 | one point | -1 | −312.07731 | 0.750 0.852 2.048 2.120 |
| VASP | supercell | pbesol | 300 eV | 72 | one point |  | −317.06523 | 0.890 0.924 2.223 2.229 |
| VASP | supercell | hse06 | 330 eV | 71 | one point | +1 | −360.82336 | 0.036 0.057 2.029 2.094 |
| VASP | supercell | hse06 | 330 eV | 72 | one point |  | −364.89273 | −0.062 −0.033 2.424 2.434 |
| VASP | supercell | hse06 | 330 eV | 71 | one point | -1 | −360.22002 | −0.182 −0.131 2.219 2.303 |
| VASP | supercell | hse06 | 330 eV | 71 | one point |  | −360.51515 | −0.297 −0.241 2.286 2.338; −0.291 −0.235 0.556 2.289 |
